# A comparison of methods: CsAl3HgH12 (part 2 of 2)

The nominal charges in CsAl3HgH12 are Cs +1, Al +3, Hg +2 and H -1.

VASP's OUTCAR for polymorph S1352, relaxed in r2SCAN+rVV10
  FREE ENERGIE OF THE ION-ELECTRON SYSTEM (eV)
  ---------------------------------------------------
  free  energy   TOTEN  =      -137.01399915 eV
  energy  without entropy=     -137.01399915  energy(sigma->0) =     -137.01399915
  in kB      -2.64319    -2.30819    -2.02811    -0.07659     0.06121    -0.11125
  external pressure =       -2.33 kB  Pullay stress =        0.00 kB
 VOLUME and BASIS-vectors are now :
 -----------------------------------------------------------------------------
  energy-cutoff  :      600.00
  volume of cell :      263.00
      direct lattice vectors                 reciprocal lattice vectors
     5.772799052 -0.048590370 -0.017343344     0.173867079  0.060521817  0.043759063
    -2.376515977  6.817733876  0.013168608     0.001464039  0.147041095  0.075350190
    -0.492868628 -3.428646507  6.700361570     0.000447163 -0.000132333  0.149210854
  length of vectors
     5.773029595  7.220075955  7.542770149     0.189228716  0.165229774  0.149211583

VASP's OUTCAR for Hg, relaxed in r2SCAN+D3(BJ)
  FREE ENERGIE OF THE ION-ELECTRON SYSTEM (eV)
  ---------------------------------------------------
  free  energy   TOTEN  =       -49.47955734 eV
  energy  without entropy=      -49.47816387  energy(sigma->0) =      -49.47886060
 Edisp (eV)   -0.19559
  in kB      -0.73998    -0.77042    -0.85276     0.11220     0.30854    -0.07989
  external pressure =       -0.79 kB  Pullay stress =        0.00 kB
 VOLUME and BASIS-vectors are now :
 -----------------------------------------------------------------------------
  energy-cutoff  :      600.00
  volume of cell :       25.24
      direct lattice vectors                 reciprocal lattice vectors
     2.935788601 -0.071952777 -0.053259500     0.339122413 -0.034004449 -0.036830431
     0.321474991  3.148488051  0.053129214     0.004628658  0.320132892 -0.177352213
     0.449814742  1.513743580  2.744150423     0.006492200 -0.006858031  0.367130389
  length of vectors
     2.937153126  3.165303443  3.166088197     0.342807226  0.366005875  0.367251826

VASP's OUTCAR for Hg, relaxed in r2SCAN+D4
  FREE ENERGIE OF THE ION-ELECTRON SYSTEM (eV)
  ---------------------------------------------------
  free  energy   TOTEN  =       -49.42907678 eV
  energy  without entropy=      -49.42787947  energy(sigma->0) =      -49.42847813
  Edisp (eV):   -0.14256
  in kB      -0.53391    -0.70451    -0.21218     0.00945     0.16432    -0.36937
  external pressure =       -0.48 kB  Pullay stress =        0.00 kB
 VOLUME and BASIS-vectors are now :
 -----------------------------------------------------------------------------
  energy-cutoff  :      600.00
  volume of cell :       25.60
      direct lattice vectors                 reciprocal lattice vectors
     2.935540724 -0.087941260 -0.089742606     0.338723486 -0.031227043 -0.032507055
     0.297645128  3.170323823  0.055974195     0.004161384  0.318135330 -0.175627929
     0.405200800  1.519671750  2.762359460     0.010920012 -0.007460928  0.364512070
  length of vectors
     2.938228504  3.184757271  3.178713529     0.341709579  0.363417906  0.364751917

VASP's OUTCAR for Hg, relaxed in r2SCAN+rVV10
  FREE ENERGIE OF THE ION-ELECTRON SYSTEM (eV)
  ---------------------------------------------------
  free  energy   TOTEN  =       -48.70141245 eV
  energy  without entropy=      -48.70048942  energy(sigma->0) =      -48.70095094
  in kB      -0.96712    -0.74823    -0.96599     0.15937     0.41392    -0.08080
  external pressure =       -0.89 kB  Pullay stress =        0.00 kB
 VOLUME and BASIS-vectors are now :
 -----------------------------------------------------------------------------
  energy-cutoff  :      600.00
  volume of cell :       24.96
      direct lattice vectors                 reciprocal lattice vectors
     2.934531083 -0.011939875 -0.084385078     0.339591894 -0.040907059 -0.035179286
     0.387335943  3.146182713  0.080589066    -0.003871709  0.322941394 -0.180334393
     0.467712622  1.532008836  2.733467609     0.010597713 -0.010783918  0.370066347
  length of vectors
     2.935768397  3.170960327  3.168225266     0.343851165  0.369900835  0.370375088

VASP's OUTCAR for AlH3, relaxed in r2SCAN+D3(BJ)
  FREE ENERGIE OF THE ION-ELECTRON SYSTEM (eV)
  ---------------------------------------------------
  free  energy   TOTEN  =       -35.19377800 eV
  energy  without entropy=      -35.19377800  energy(sigma->0) =      -35.19377800
 Edisp (eV)   -0.43011
  in kB      -3.56974    -3.56974    -3.95378     0.00000    -0.00000     0.00000
  external pressure =       -3.70 kB  Pullay stress =        0.00 kB
 VOLUME and BASIS-vectors are now :
 -----------------------------------------------------------------------------
  energy-cutoff  :      600.00
  volume of cell :       64.68
      direct lattice vectors                 reciprocal lattice vectors
    -2.187328866  3.788564729  0.000000000    -0.228589312  0.131976101  0.085412291
     2.187328866  3.788564729  0.000000000     0.228589312  0.131976101 -0.170824581
    -2.187328866 -1.262854910 -3.902638962     0.000000000  0.000000000 -0.256236872
  length of vectors
     4.374657732  4.374657732  4.648634311     0.277427511  0.314407064  0.256236872

VASP's OUTCAR for AlH3, relaxed in r2SCAN+D4
  FREE ENERGIE OF THE ION-ELECTRON SYSTEM (eV)
  ---------------------------------------------------
  free  energy   TOTEN  =       -35.09841838 eV
  energy  without entropy=      -35.09841838  energy(sigma->0) =      -35.09841838
  Edisp (eV):   -0.33136
  in kB      -3.65609    -3.65609    -3.97305    -0.00000    -0.00000     0.00000
  external pressure =       -3.76 kB  Pullay stress =        0.00 kB
 VOLUME and BASIS-vectors are now :
 -----------------------------------------------------------------------------
  energy-cutoff  :      600.00
  volume of cell :       65.28
      direct lattice vectors                 reciprocal lattice vectors
    -2.195728000  3.803112455  0.000000000    -0.227714908  0.131471264  0.085285647
     2.195728000  3.803112455  0.000000000     0.227714908  0.131471264 -0.170571294
    -2.195728000 -1.267704152 -3.908434128    -0.000000000  0.000000000 -0.255856941
  length of vectors
     4.391456000  4.391456000  4.658771576     0.276427955  0.313421982  0.255856941

VASP's OUTCAR for AlH3, relaxed in r2SCAN+rVV10
  FREE ENERGIE OF THE ION-ELECTRON SYSTEM (eV)
  ---------------------------------------------------
  free  energy   TOTEN  =       -34.44815413 eV
  energy  without entropy=      -34.44815413  energy(sigma->0) =      -34.44815413
  in kB      -4.30615    -4.30615    -4.07774    -0.00000     0.00000     0.00000
  external pressure =       -4.23 kB  Pullay stress =        0.00 kB
 VOLUME and BASIS-vectors are now :
 -----------------------------------------------------------------------------
  energy-cutoff  :      600.00
  volume of cell :       65.37
      direct lattice vectors                 reciprocal lattice vectors
    -2.195832760  3.803293905 -0.000000000    -0.227704044  0.131464991  0.085170946
     2.195832760  3.803293905 -0.000000000     0.227704044  0.131464991 -0.170341891
    -2.195832760 -1.267764635 -3.913697688    -0.000000000 -0.000000000 -0.255512837
  length of vectors
     4.391665519  4.391665519  4.663254043     0.276380654  0.313286667  0.255512837

VASP's OUTCAR for CsAlH4, relaxed in r2SCAN+D3(BJ)
  FREE ENERGIE OF THE ION-ELECTRON SYSTEM (eV)
  ---------------------------------------------------
  free  energy   TOTEN  =       -98.56092268 eV
  energy  without entropy=      -98.56092268  energy(sigma->0) =      -98.56092268
 Edisp (eV)   -0.49975
  in kB      -1.48057    -1.48057    -1.43707     0.00000    -0.00000    -0.00000
  external pressure =       -1.47 kB  Pullay stress =        0.00 kB
 VOLUME and BASIS-vectors are now :
 -----------------------------------------------------------------------------
  energy-cutoff  :      600.00
  volume of cell :      221.48
      direct lattice vectors                 reciprocal lattice vectors
     0.000000000 -5.579438587 -0.000000000    -0.000000000 -0.179229502  0.070277928
    -5.579438587 -0.000000000 -0.000000000    -0.179229502  0.000000000 -0.070277928
     2.789719293 -2.789719293 -7.114609300     0.000000000  0.000000000 -0.140555856
  length of vectors
     5.579438587  5.579438587  8.135277068     0.192515458  0.192515458  0.140555856

VASP's OUTCAR for CsAlH4, relaxed in r2SCAN+D4
  FREE ENERGIE OF THE ION-ELECTRON SYSTEM (eV)
  ---------------------------------------------------
  free  energy   TOTEN  =       -98.42433928 eV
  energy  without entropy=      -98.42433928  energy(sigma->0) =      -98.42433928
  Edisp (eV):   -0.35912
  in kB      -1.44090    -1.44090    -1.37974     0.00000     0.00000    -0.00000
  external pressure =       -1.42 kB  Pullay stress =        0.00 kB
 VOLUME and BASIS-vectors are now :
 -----------------------------------------------------------------------------
  energy-cutoff  :      600.00
  volume of cell :      223.67
      direct lattice vectors                 reciprocal lattice vectors
     0.000000000 -5.598903059 -0.000000000    -0.000000000 -0.178606414  0.070074463
    -5.598903059 -0.000000000 -0.000000000    -0.178606414  0.000000000 -0.070074463
     2.799451529 -2.799451529 -7.135266963     0.000000000  0.000000000 -0.140148926
  length of vectors
     5.598903059  5.598903059  8.160017915     0.191861100  0.191861100  0.140148926

VASP's OUTCAR for CsAlH4, relaxed in r2SCAN+rVV10
  FREE ENERGIE OF THE ION-ELECTRON SYSTEM (eV)
  ---------------------------------------------------
  free  energy   TOTEN  =       -96.78029522 eV
  energy  without entropy=      -96.78029522  energy(sigma->0) =      -96.78029522
  in kB      -1.54704    -1.54704    -1.48967     0.00000     0.00000     0.00000
  external pressure =       -1.53 kB  Pullay stress =        0.00 kB
 VOLUME and BASIS-vectors are now :
 -----------------------------------------------------------------------------
  energy-cutoff  :      600.00
  volume of cell :      219.91
      direct lattice vectors                 reciprocal lattice vectors
     0.000000000 -5.567034398  0.000000000     0.000000000 -0.179628852  0.070465534
    -5.567034398 -0.000000000  0.000000000    -0.179628852 -0.000000000 -0.070465534
     2.783517199 -2.783517199 -7.095667499    -0.000000000 -0.000000000 -0.140931068
  length of vectors
     5.567034398  5.567034398  8.114458285     0.192955736  0.192955736  0.140931068

VASP's OUTCAR for H, relaxed in r2SCAN+D3(BJ)
  FREE ENERGIE OF THE ION-ELECTRON SYSTEM (eV)
  ---------------------------------------------------
  free  energy   TOTEN  =       -13.84328808 eV
  energy  without entropy=      -13.84328808  energy(sigma->0) =      -13.84328808
 Edisp (eV)   -0.03653
  in kB      -3.74852    -3.72137    -3.61892     0.04917     0.00179     0.00033
  external pressure =       -3.70 kB  Pullay stress =        0.00 kB
 VOLUME and BASIS-vectors are now :
 -----------------------------------------------------------------------------
  energy-cutoff  :      600.00
  volume of cell :       49.60
      direct lattice vectors                 reciprocal lattice vectors
     3.280764428  0.001373164  0.000195446     0.304809964 -0.007044135 -0.000080672
     0.075859018  3.282531581 -0.000132074    -0.000127506  0.304645863 -0.000054377
     0.001238039  0.000822642  4.605968391    -0.000012938  0.000009034  0.217109612
  length of vectors
     3.280764721  3.283408015  4.605968631     0.304891359  0.304645894  0.217109612

VASP's OUTCAR for H, relaxed in r2SCAN+D4
  FREE ENERGIE OF THE ION-ELECTRON SYSTEM (eV)
  ---------------------------------------------------
  free  energy   TOTEN  =       -13.83896230 eV
  energy  without entropy=      -13.83896230  energy(sigma->0) =      -13.83896230
  Edisp (eV):   -0.03078
  in kB      -3.62138    -3.63583    -3.45888    -0.02199     0.00295     0.00436
  external pressure =       -3.57 kB  Pullay stress =        0.00 kB
 VOLUME and BASIS-vectors are now :
 -----------------------------------------------------------------------------
  energy-cutoff  :      600.00
  volume of cell :       51.79
      direct lattice vectors                 reciprocal lattice vectors
     3.327594505  0.002733241  0.000509705     0.300523204 -0.007063633 -0.000107807
     0.078283128  3.330569181 -0.000215095    -0.000246618  0.300254774 -0.000045620
     0.001693179  0.000711437  4.673281203    -0.000032789  0.000014590  0.213982425
  length of vectors
     3.327595667  3.331489061  4.673281564     0.300606225  0.300254879  0.213982428

VASP's OUTCAR for H, relaxed in r2SCAN+rVV10
  FREE ENERGIE OF THE ION-ELECTRON SYSTEM (eV)
  ---------------------------------------------------
  free  energy   TOTEN  =       -13.65722226 eV
  energy  without entropy=      -13.65722226  energy(sigma->0) =      -13.65722226
  in kB      -4.06426    -3.98046    -3.98868     0.16614     0.02455    -0.01364
  external pressure =       -4.01 kB  Pullay stress =        0.00 kB
 VOLUME and BASIS-vectors are now :
 -----------------------------------------------------------------------------
  energy-cutoff  :      600.00
  volume of cell :       48.66
      direct lattice vectors                 reciprocal lattice vectors
     3.260280686  0.017657763 -0.003808982     0.306750415 -0.005297967 -0.000287883
     0.056346694  3.262657457 -0.003748212    -0.001660481  0.306526977 -0.000276542
     0.004365194  0.004151015  4.574888821     0.000254035  0.000246727  0.218584081
  length of vectors
     3.260330728  3.263146133  4.574892787     0.306796298  0.306531599  0.218584368

VASP's OUTCAR for Al, relaxed in r2SCAN+D3(BJ)
  FREE ENERGIE OF THE ION-ELECTRON SYSTEM (eV)
  ---------------------------------------------------
  free  energy   TOTEN  =        -6.90265817 eV
  energy  without entropy=       -6.90081879  energy(sigma->0) =       -6.90173848
 Edisp (eV)   -0.16988
  in kB       1.67534     1.67534     1.67534     0.00000    -0.00000     0.00000
  external pressure =        1.68 kB  Pullay stress =        0.00 kB
 VOLUME and BASIS-vectors are now :
 -----------------------------------------------------------------------------
  energy-cutoff  :      600.00
  volume of cell :       15.49
      direct lattice vectors                 reciprocal lattice vectors
    -0.000000000  1.978506040  1.978506040    -0.252715933  0.252715933  0.252715933
     1.978506040  0.000000000  1.978506040     0.252715933 -0.252715933  0.252715933
     1.978506040  1.978506040  0.000000000     0.252715933  0.252715933 -0.252715933
  length of vectors
     2.798030075  2.798030075  2.798030075     0.437716836  0.437716836  0.437716836

VASP's OUTCAR for Al, relaxed in r2SCAN+D4
  FREE ENERGIE OF THE ION-ELECTRON SYSTEM (eV)
  ---------------------------------------------------
  free  energy   TOTEN  =        -6.85828049 eV
  energy  without entropy=       -6.85638507  energy(sigma->0) =       -6.85733278
  Edisp (eV):   -0.12455
  in kB       1.82609     1.82609     1.82609    -0.00000     0.00000    -0.00000
  external pressure =        1.83 kB  Pullay stress =        0.00 kB
 VOLUME and BASIS-vectors are now :
 -----------------------------------------------------------------------------
  energy-cutoff  :      600.00
  volume of cell :       15.58
      direct lattice vectors                 reciprocal lattice vectors
    -0.000000000  1.982539983  1.982539983    -0.252201723  0.252201723  0.252201723
     1.982539983  0.000000000  1.982539983     0.252201723 -0.252201723  0.252201723
     1.982539983  1.982539983  0.000000000     0.252201723  0.252201723 -0.252201723
  length of vectors
     2.803734931  2.803734931  2.803734931     0.436826198  0.436826198  0.436826198

VASP's OUTCAR for Al, relaxed in r2SCAN+rVV10
  FREE ENERGIE OF THE ION-ELECTRON SYSTEM (eV)
  ---------------------------------------------------
  free  energy   TOTEN  =        -6.66878326 eV
  energy  without entropy=       -6.66680871  energy(sigma->0) =       -6.66779598
  in kB       2.10985     2.10985     2.10985     0.00000     0.00000     0.00000
  external pressure =        2.11 kB  Pullay stress =        0.00 kB
 VOLUME and BASIS-vectors are now :
 -----------------------------------------------------------------------------
  energy-cutoff  :      600.00
  volume of cell :       15.72
      direct lattice vectors                 reciprocal lattice vectors
    -0.000000000  1.988190912  1.988190912    -0.251484904  0.251484904  0.251484904
     1.988190912  0.000000000  1.988190912     0.251484904 -0.251484904  0.251484904
     1.988190912  1.988190912  0.000000000     0.251484904  0.251484904 -0.251484904
  length of vectors
     2.811726552  2.811726552  2.811726552     0.435584631  0.435584631  0.435584631

VASP's OUTCAR for H2 gas, relaxed in r2SCAN+D3(BJ)
  FREE ENERGIE OF THE ION-ELECTRON SYSTEM (eV)
  ---------------------------------------------------
  free  energy   TOTEN  =        -6.90710176 eV
  energy  without entropy=       -6.90710176  energy(sigma->0) =       -6.90710176
 Edisp (eV)   -0.00060
  in kB      -0.06120    -0.06067    -0.05795     0.00000     0.00003     0.00007
  external pressure =       -0.06 kB  Pullay stress =        0.00 kB
 VOLUME and BASIS-vectors are now :
 -----------------------------------------------------------------------------
  energy-cutoff  :      600.00
  volume of cell :     1541.11
      direct lattice vectors                 reciprocal lattice vectors
    11.018440000  0.000000000  0.000000000     0.090756949 -0.000000000 -0.000000000
     0.000000000 11.334060000  0.000000000    -0.000000000  0.088229637 -0.000000000
     0.000000000  0.000000000 12.340380000     0.000000000 -0.000000000  0.081034782
  length of vectors
    11.018440000 11.334060000 12.340380000     0.090756949  0.088229637  0.081034782

VASP's OUTCAR for H2 gas, relaxed in r2SCAN+D4
  FREE ENERGIE OF THE ION-ELECTRON SYSTEM (eV)
  ---------------------------------------------------
  free  energy   TOTEN  =        -6.90701610 eV
  energy  without entropy=       -6.90701610  energy(sigma->0) =       -6.90701610
  Edisp (eV):   -0.00051
  in kB      -0.06120    -0.06067    -0.05812     0.00000     0.00004     0.00007
  external pressure =       -0.06 kB  Pullay stress =        0.00 kB
 VOLUME and BASIS-vectors are now :
 -----------------------------------------------------------------------------
  energy-cutoff  :      600.00
  volume of cell :     1541.11
      direct lattice vectors                 reciprocal lattice vectors
    11.018440000  0.000000000  0.000000000     0.090756949 -0.000000000 -0.000000000
     0.000000000 11.334060000  0.000000000    -0.000000000  0.088229637 -0.000000000
     0.000000000  0.000000000 12.340380000     0.000000000 -0.000000000  0.081034782
  length of vectors
    11.018440000 11.334060000 12.340380000     0.090756949  0.088229637  0.081034782

VASP's OUTCAR for H2 gas, relaxed in r2SCAN+rVV10
  FREE ENERGIE OF THE ION-ELECTRON SYSTEM (eV)
  ---------------------------------------------------
  free  energy   TOTEN  =        -6.81662067 eV
  energy  without entropy=       -6.81662067  energy(sigma->0) =       -6.81662067
  in kB      -0.06125    -0.06071    -0.05633    -0.00000    -0.00005     0.00012
  external pressure =       -0.06 kB  Pullay stress =        0.00 kB
 VOLUME and BASIS-vectors are now :
 -----------------------------------------------------------------------------
  energy-cutoff  :      600.00
  volume of cell :     1541.11
      direct lattice vectors                 reciprocal lattice vectors
    11.018440000  0.000000000 -0.000000000     0.090756949 -0.000000000 -0.000000000
     0.000000000 11.334060000  0.000000000    -0.000000000  0.088229637 -0.000000000
     0.000000000  0.000000000 12.340380000     0.000000000 -0.000000000  0.081034782
  length of vectors
    11.018440000 11.334060000 12.340380000     0.090756949  0.088229637  0.081034782

VASP's OUTCAR for CsHg11, relaxed in r2SCAN+D3(BJ)
  FREE ENERGIE OF THE ION-ELECTRON SYSTEM (eV)
  ---------------------------------------------------
  free  energy   TOTEN  =     -1717.23304226 eV
  energy  without entropy=    -1717.21319964  energy(sigma->0) =    -1717.22312095
 Edisp (eV)   -6.19585
  in kB      -3.64442    -3.64442    -3.64442    -0.00000    -0.00000     0.00000
  external pressure =       -3.64 kB  Pullay stress =        0.00 kB
 VOLUME and BASIS-vectors are now :
 -----------------------------------------------------------------------------
  energy-cutoff  :      600.00
  volume of cell :     1032.39
      direct lattice vectors                 reciprocal lattice vectors
    10.106819020 -0.000000000  0.000000000     0.098943100  0.000000000  0.000000000
     0.000000000 10.106819020  0.000000000     0.000000000  0.098943100 -0.000000000
     0.000000000  0.000000000 10.106819020    -0.000000000  0.000000000  0.098943100
  length of vectors
    10.106819020 10.106819020 10.106819020     0.098943100  0.098943100  0.098943100

VASP's OUTCAR for CsHg11, relaxed in r2SCAN+D4
  FREE ENERGIE OF THE ION-ELECTRON SYSTEM (eV)
  ---------------------------------------------------
  free  energy   TOTEN  =     -1715.43117710 eV
  energy  without entropy=    -1715.41115707  energy(sigma->0) =    -1715.42116709
  Edisp (eV):   -4.32424
  in kB      -4.13055    -4.13055    -4.13055     0.00000    -0.00000     0.00000
  external pressure =       -4.13 kB  Pullay stress =        0.00 kB
 VOLUME and BASIS-vectors are now :
 -----------------------------------------------------------------------------
  energy-cutoff  :      600.00
  volume of cell :     1052.40
      direct lattice vectors                 reciprocal lattice vectors
    10.171703560 -0.000000000  0.000000000     0.098311949  0.000000000  0.000000000
     0.000000000 10.171703560  0.000000000     0.000000000  0.098311949 -0.000000000
     0.000000000  0.000000000 10.171703560    -0.000000000  0.000000000  0.098311949
  length of vectors
    10.171703560 10.171703560 10.171703560     0.098311949  0.098311949  0.098311949

VASP's OUTCAR for CsHg11, relaxed in r2SCAN+rVV10
  FREE ENERGIE OF THE ION-ELECTRON SYSTEM (eV)
  ---------------------------------------------------
  free  energy   TOTEN  =     -1690.03303778 eV
  energy  without entropy=    -1690.01335049  energy(sigma->0) =    -1690.02319413
  in kB      -2.57369    -2.57369    -2.57369     0.00000     0.00000    -0.00000
  external pressure =       -2.57 kB  Pullay stress =        0.00 kB
 VOLUME and BASIS-vectors are now :
 -----------------------------------------------------------------------------
  energy-cutoff  :      600.00
  volume of cell :     1013.86
      direct lattice vectors                 reciprocal lattice vectors
    10.045981851 -0.000000000  0.000000000     0.099542286  0.000000000  0.000000000
     0.000000000 10.045981851  0.000000000     0.000000000  0.099542286 -0.000000000
     0.000000000  0.000000000 10.045981851    -0.000000000  0.000000000  0.099542286
  length of vectors
    10.045981851 10.045981851 10.045981851     0.099542286  0.099542286  0.099542286

VASP's OUTCAR for Cs3Hg20, relaxed in r2SCAN+D3(BJ)
  FREE ENERGIE OF THE ION-ELECTRON SYSTEM (eV)
  ---------------------------------------------------
  free  energy   TOTEN  =     -2147.03786596 eV
  energy  without entropy=    -2146.94999773  energy(sigma->0) =    -2146.99393185
 Edisp (eV)   -7.52395
  in kB      -0.53280    -0.53280    -0.53280    -0.00000     0.00000     0.00000
  external pressure =       -0.53 kB  Pullay stress =        0.00 kB
 VOLUME and BASIS-vectors are now :
 -----------------------------------------------------------------------------
  energy-cutoff  :      600.00
  volume of cell :     1381.19
      direct lattice vectors                 reciprocal lattice vectors
    11.136562067  0.000000000  0.000000000     0.089794318  0.000000000  0.000000000
     0.000000000 11.136562067  0.000000000     0.000000000  0.089794318  0.000000000
     0.000000000  0.000000000 11.136562067     0.000000000  0.000000000  0.089794318
  length of vectors
    11.136562067 11.136562067 11.136562067     0.089794318  0.089794318  0.089794318

VASP's OUTCAR for Cs3Hg20, relaxed in r2SCAN+D4
  FREE ENERGIE OF THE ION-ELECTRON SYSTEM (eV)
  ---------------------------------------------------
  free  energy   TOTEN  =     -2144.75550288 eV
  energy  without entropy=    -2144.66823608  energy(sigma->0) =    -2144.71186948
  Edisp (eV):   -5.13446
  in kB      -0.57087    -0.57087    -0.57087    -0.00000     0.00000     0.00000
  external pressure =       -0.57 kB  Pullay stress =        0.00 kB
 VOLUME and BASIS-vectors are now :
 -----------------------------------------------------------------------------
  energy-cutoff  :      600.00
  volume of cell :     1403.03
      direct lattice vectors                 reciprocal lattice vectors
    11.194944723  0.000000000  0.000000000     0.089326033  0.000000000  0.000000000
     0.000000000 11.194944723  0.000000000     0.000000000  0.089326033  0.000000000
     0.000000000  0.000000000 11.194944723     0.000000000  0.000000000  0.089326033
  length of vectors
    11.194944723 11.194944723 11.194944723     0.089326033  0.089326033  0.089326033

VASP's OUTCAR for Cs3Hg20, relaxed in r2SCAN+rVV10
  FREE ENERGIE OF THE ION-ELECTRON SYSTEM (eV)
  ---------------------------------------------------
  free  energy   TOTEN  =     -2112.98859348 eV
  energy  without entropy=    -2112.88638312  energy(sigma->0) =    -2112.93748830
  in kB       0.64069     0.64069     0.64069     0.00000    -0.00000     0.00000
  external pressure =        0.64 kB  Pullay stress =        0.00 kB
 VOLUME and BASIS-vectors are now :
 -----------------------------------------------------------------------------
  energy-cutoff  :      600.00
  volume of cell :     1353.93
      direct lattice vectors                 reciprocal lattice vectors
    11.062809565 -0.000000000  0.000000000     0.090392951  0.000000000  0.000000000
     0.000000000 11.062809565  0.000000000     0.000000000  0.090392951 -0.000000000
     0.000000000  0.000000000 11.062809565    -0.000000000  0.000000000  0.090392951
  length of vectors
    11.062809565 11.062809565 11.062809565     0.090392951  0.090392951  0.090392951

VASP's OUTCAR for Cs2Hg7, relaxed in r2SCAN+D3(BJ)
  FREE ENERGIE OF THE ION-ELECTRON SYSTEM (eV)
  ---------------------------------------------------
  free  energy   TOTEN  =      -402.01426414 eV
  energy  without entropy=     -402.00687114  energy(sigma->0) =     -402.01056764
 Edisp (eV)   -1.35376
  in kB      -1.32262    -1.32262    -0.72303     0.00000     0.00000     0.00000
  external pressure =       -1.12 kB  Pullay stress =        0.00 kB
 VOLUME and BASIS-vectors are now :
 -----------------------------------------------------------------------------
  energy-cutoff  :      600.00
  volume of cell :      293.08
      direct lattice vectors                 reciprocal lattice vectors
     0.000000000  0.000000000 -6.674810466     0.000000000 -0.000000000 -0.149816988
     3.560253778 -6.166540432  0.000000000     0.140439427 -0.081082741  0.000000000
    -3.560253778 -6.166540432  0.000000000    -0.140439427 -0.081082741 -0.000000000
  length of vectors
     6.674810466  7.120507556  7.120507556     0.149816988  0.162165482  0.162165482

VASP's OUTCAR for Cs2Hg7, relaxed in r2SCAN+D4
  FREE ENERGIE OF THE ION-ELECTRON SYSTEM (eV)
  ---------------------------------------------------
  free  energy   TOTEN  =      -401.54971096 eV
  energy  without entropy=     -401.54256843  energy(sigma->0) =     -401.54613970
  Edisp (eV):   -0.86986
  in kB      -1.98635    -1.98635    -1.21340     0.00000    -0.00000     0.00000
  external pressure =       -1.73 kB  Pullay stress =        0.00 kB
 VOLUME and BASIS-vectors are now :
 -----------------------------------------------------------------------------
  energy-cutoff  :      600.00
  volume of cell :      299.01
      direct lattice vectors                 reciprocal lattice vectors
     0.000000000  0.000000000 -6.696081452     0.000000000 -0.000000000 -0.149341075
     3.590348763 -6.218666475  0.000000000     0.139262237 -0.080403090  0.000000000
    -3.590348763 -6.218666475  0.000000000    -0.139262237 -0.080403090 -0.000000000
  length of vectors
     6.696081452  7.180697526  7.180697526     0.149341075  0.160806180  0.160806180

VASP's OUTCAR for Cs2Hg7, relaxed in r2SCAN+rVV10
  FREE ENERGIE OF THE ION-ELECTRON SYSTEM (eV)
  ---------------------------------------------------
  free  energy   TOTEN  =      -395.60418467 eV
  energy  without entropy=     -395.59642145  energy(sigma->0) =     -395.60030306
  in kB      -1.52783    -1.52783    -1.00572     0.00000     0.00000    -0.00000
  external pressure =       -1.35 kB  Pullay stress =        0.00 kB
 VOLUME and BASIS-vectors are now :
 -----------------------------------------------------------------------------
  energy-cutoff  :      600.00
  volume of cell :      289.03
      direct lattice vectors                 reciprocal lattice vectors
     0.000000000  0.000000000 -6.654880048     0.000000000 -0.000000000 -0.150265669
     3.540820390 -6.132880816  0.000000000     0.141210213 -0.081527754  0.000000000
    -3.540820390 -6.132880816  0.000000000    -0.141210213 -0.081527754 -0.000000000
  length of vectors
     6.654880048  7.081640780  7.081640780     0.150265669  0.163055508  0.163055508

VASP's OUTCAR for CsHg2, relaxed in r2SCAN+D3(BJ)
  FREE ENERGIE OF THE ION-ELECTRON SYSTEM (eV)
  ---------------------------------------------------
  free  energy   TOTEN  =      -253.05836172 eV
  energy  without entropy=     -253.04061058  energy(sigma->0) =     -253.04948615
 Edisp (eV)   -0.80166
  in kB      -1.38158     1.56086    -0.40847     0.00000     0.00000     0.00000
  external pressure =       -0.08 kB  Pullay stress =        0.00 kB
 VOLUME and BASIS-vectors are now :
 -----------------------------------------------------------------------------
  energy-cutoff  :      600.00
  volume of cell :      218.58
      direct lattice vectors                 reciprocal lattice vectors
     5.661248067  0.000000000 -0.000000000     0.176639495  0.118060173 -0.000000000
    -2.830624033  4.235128476  4.558273338     0.000000000  0.118060173  0.109690658
     2.830624033 -4.235128476  4.558273338     0.000000000 -0.118060173  0.109690658
  length of vectors
     5.661248067  6.835685880  6.835685880     0.212461092  0.161152862  0.161152862

VASP's OUTCAR for CsHg2, relaxed in r2SCAN+D4
  FREE ENERGIE OF THE ION-ELECTRON SYSTEM (eV)
  ---------------------------------------------------
  free  energy   TOTEN  =      -252.75148117 eV
  energy  without entropy=     -252.73343699  energy(sigma->0) =     -252.74245908
  Edisp (eV):   -0.48148
  in kB      -1.68867     1.25700    -0.59576     0.00000     0.00000     0.00000
  external pressure =       -0.34 kB  Pullay stress =        0.00 kB
 VOLUME and BASIS-vectors are now :
 -----------------------------------------------------------------------------
  energy-cutoff  :      600.00
  volume of cell :      222.66
      direct lattice vectors                 reciprocal lattice vectors
     5.696763445  0.000000000 -0.000000000     0.175538270  0.117278297  0.000000000
    -2.848381723  4.263363392  4.583814445     0.000000000  0.117278297  0.109079459
     2.848381723 -4.263363392  4.583814445     0.000000000 -0.117278297  0.109079459
  length of vectors
     5.696763445  6.877565029  6.877565029     0.211111069  0.160164064  0.160164064

VASP's OUTCAR for CsHg2, relaxed in r2SCAN+rVV10
  FREE ENERGIE OF THE ION-ELECTRON SYSTEM (eV)
  ---------------------------------------------------
  free  energy   TOTEN  =      -248.98657929 eV
  energy  without entropy=     -248.96888862  energy(sigma->0) =     -248.97773396
  in kB      -1.64967     2.02258    -0.54519     0.00000    -0.00000     0.00000
  external pressure =       -0.06 kB  Pullay stress =        0.00 kB
 VOLUME and BASIS-vectors are now :
 -----------------------------------------------------------------------------
  energy-cutoff  :      600.00
  volume of cell :      215.31
      direct lattice vectors                 reciprocal lattice vectors
     5.641514451 -0.000000000 -0.000000000     0.177257367  0.118851532 -0.000000000
    -2.820757226  4.206929365  4.535914127     0.000000000  0.118851532  0.110231364
     2.820757226 -4.206929365  4.535914127     0.000000000 -0.118851532  0.110231364
  length of vectors
     5.641514451  6.799223704  6.799223704     0.213414763  0.162100710  0.162100710

VASP's OUTCAR for CsHg, relaxed in r2SCAN+D3(BJ)
  FREE ENERGIE OF THE ION-ELECTRON SYSTEM (eV)
  ---------------------------------------------------
  free  energy   TOTEN  =      -306.76685691 eV
  energy  without entropy=     -306.73575043  energy(sigma->0) =     -306.75130367
 Edisp (eV)   -0.82845
  in kB      -0.22428    -0.11649    -0.13156     0.15087    -0.27556    -0.03959
  external pressure =       -0.16 kB  Pullay stress =        0.00 kB
 VOLUME and BASIS-vectors are now :
 -----------------------------------------------------------------------------
  energy-cutoff  :      600.00
  volume of cell :      372.24
      direct lattice vectors                 reciprocal lattice vectors
     7.177037267  0.002427540 -0.006869337     0.139366202  0.007081189  0.036919439
    -0.373968241  7.414428793 -0.010412841    -0.000003948  0.134933131  0.043558540
    -1.739536920 -2.259746039  6.999953104     0.000136760  0.000207670  0.142959126
  length of vectors
     7.177040965  7.423861192  7.558557026     0.144347242  0.141789620  0.142959343

VASP's OUTCAR for CsHg, relaxed in r2SCAN+D4
  FREE ENERGIE OF THE ION-ELECTRON SYSTEM (eV)
  ---------------------------------------------------
  free  energy   TOTEN  =      -306.38655277 eV
  energy  without entropy=     -306.35545063  energy(sigma->0) =     -306.37100170
  Edisp (eV):   -0.43389
  in kB      -0.39458    -0.27531    -0.29584     0.21732    -0.23146     0.04327
  external pressure =       -0.32 kB  Pullay stress =        0.00 kB
 VOLUME and BASIS-vectors are now :
 -----------------------------------------------------------------------------
  energy-cutoff  :      600.00
  volume of cell :      380.26
      direct lattice vectors                 reciprocal lattice vectors
     7.251599232 -0.012369694 -0.036236392     0.138099967  0.007372385  0.037377307
    -0.393140158  7.473219826 -0.021478630     0.000446614  0.133960072  0.043647275
    -1.781609738 -2.285720492  7.033451041     0.000712856  0.000447068  0.142503573
  length of vectors
     7.251700318  7.483584374  7.607107530     0.143258563  0.140892104  0.142506057

VASP's OUTCAR for CsHg, relaxed in r2SCAN+rVV10
  FREE ENERGIE OF THE ION-ELECTRON SYSTEM (eV)
  ---------------------------------------------------
  free  energy   TOTEN  =      -301.73621699 eV
  energy  without entropy=     -301.70539547  energy(sigma->0) =     -301.72080623
  in kB      -0.21659    -0.22590    -0.17885     0.13605    -0.33305    -0.03787
  external pressure =       -0.21 kB  Pullay stress =        0.00 kB
 VOLUME and BASIS-vectors are now :
 -----------------------------------------------------------------------------
  energy-cutoff  :      600.00
  volume of cell :      364.89
      direct lattice vectors                 reciprocal lattice vectors
     7.125838699 -0.088705925 -0.046957352     0.140635357  0.005092680  0.036056445
    -0.281916540  7.353634915  0.060952383     0.001983210  0.135693357  0.044619895
    -1.702364771 -2.263658020  6.959664535     0.000931508 -0.001154035  0.143537583
  length of vectors
     7.126545509  7.359289272  7.513928659     0.145273212  0.142855015  0.143545245

VASP's OUTCAR for Cs, relaxed in r2SCAN+D3(BJ)
  FREE ENERGIE OF THE ION-ELECTRON SYSTEM (eV)
  ---------------------------------------------------
  free  energy   TOTEN  =       -26.73470550 eV
  energy  without entropy=      -26.72819792  energy(sigma->0) =      -26.73145171
 Edisp (eV)   -0.03995
  in kB       0.07877     0.07877     0.07877    -0.00000    -0.00000    -0.00000
  external pressure =        0.08 kB  Pullay stress =        0.00 kB
 VOLUME and BASIS-vectors are now :
 -----------------------------------------------------------------------------
  energy-cutoff  :      600.00
  volume of cell :      118.58
      direct lattice vectors                 reciprocal lattice vectors
    -3.094897034  3.094897034  3.094897034     0.000000000  0.161556263  0.161556263
     3.094897034 -3.094897034  3.094897034     0.161556263  0.000000000  0.161556263
     3.094897034  3.094897034 -3.094897034     0.161556263  0.161556263  0.000000000
  length of vectors
     5.360518907  5.360518907  5.360518907     0.228475059  0.228475059  0.228475059

VASP's OUTCAR for Cs, relaxed in r2SCAN+D4
  FREE ENERGIE OF THE ION-ELECTRON SYSTEM (eV)
  ---------------------------------------------------
  free  energy   TOTEN  =       -26.71212819 eV
  energy  without entropy=      -26.70544469  energy(sigma->0) =      -26.70878644
  Edisp (eV):   -0.01674
  in kB       0.09725     0.09725     0.09725    -0.00000    -0.00000    -0.00000
  external pressure =        0.10 kB  Pullay stress =        0.00 kB
 VOLUME and BASIS-vectors are now :
 -----------------------------------------------------------------------------
  energy-cutoff  :      600.00
  volume of cell :      120.40
      direct lattice vectors                 reciprocal lattice vectors
    -3.110717001  3.110717001  3.110717001     0.000000000  0.160734647  0.160734647
     3.110717001 -3.110717001  3.110717001     0.160734647  0.000000000  0.160734647
     3.110717001  3.110717001 -3.110717001     0.160734647  0.160734647  0.000000000
  length of vectors
     5.387919893  5.387919893  5.387919893     0.227313118  0.227313118  0.227313118

VASP's OUTCAR for Cs, relaxed in r2SCAN+rVV10
  FREE ENERGIE OF THE ION-ELECTRON SYSTEM (eV)
  ---------------------------------------------------
  free  energy   TOTEN  =       -26.24941226 eV
  energy  without entropy=      -26.24316867  energy(sigma->0) =      -26.24629046
  in kB       0.10814     0.10814     0.10814     0.00000     0.00000     0.00000
  external pressure =        0.11 kB  Pullay stress =        0.00 kB
 VOLUME and BASIS-vectors are now :
 -----------------------------------------------------------------------------
  energy-cutoff  :      600.00
  volume of cell :      115.85
      direct lattice vectors                 reciprocal lattice vectors
    -3.071006392  3.071006392  3.071006392    -0.000000000  0.162813077  0.162813077
     3.071006392 -3.071006392  3.071006392     0.162813077 -0.000000000  0.162813077
     3.071006392  3.071006392 -3.071006392     0.162813077  0.162813077 -0.000000000
  length of vectors
     5.319139101  5.319139101  5.319139101     0.230252462  0.230252462  0.230252462

VASP's OUTCAR for Hg gas, relaxed in r2SCAN+D3(BJ)
  FREE ENERGIE OF THE ION-ELECTRON SYSTEM (eV)
  ---------------------------------------------------
  free  energy   TOTEN  =       -48.82505484 eV
  energy  without entropy=      -48.82505484  energy(sigma->0) =      -48.82505484
 Edisp (eV)   -0.00050
  in kB      -0.02071    -0.02031    -0.01994     0.00000     0.00000     0.00000
  external pressure =       -0.02 kB  Pullay stress =        0.00 kB
 VOLUME and BASIS-vectors are now :
 -----------------------------------------------------------------------------
  energy-cutoff  :      600.00
  volume of cell :     1441.88
      direct lattice vectors                 reciprocal lattice vectors
    11.000000000  0.000000000  0.000000000     0.090909091  0.000000000  0.000000000
     0.000000000 11.300000000  0.000000000     0.000000000  0.088495575  0.000000000
     0.000000000  0.000000000 11.600000000     0.000000000  0.000000000  0.086206897
  length of vectors
    11.000000000 11.300000000 11.600000000     0.090909091  0.088495575  0.086206897

VASP's OUTCAR for Hg gas, relaxed in r2SCAN+D4
  FREE ENERGIE OF THE ION-ELECTRON SYSTEM (eV)
  ---------------------------------------------------
  free  energy   TOTEN  =       -48.82503359 eV
  energy  without entropy=      -48.82503359  energy(sigma->0) =      -48.82503359
  Edisp (eV):   -0.00047
  in kB      -0.02064    -0.02024    -0.01989    -0.00000     0.00000     0.00000
  external pressure =       -0.02 kB  Pullay stress =        0.00 kB
 VOLUME and BASIS-vectors are now :
 -----------------------------------------------------------------------------
  energy-cutoff  :      600.00
  volume of cell :     1441.88
      direct lattice vectors                 reciprocal lattice vectors
    11.000000000  0.000000000  0.000000000     0.090909091  0.000000000  0.000000000
     0.000000000 11.300000000  0.000000000     0.000000000  0.088495575  0.000000000
     0.000000000  0.000000000 11.600000000     0.000000000  0.000000000  0.086206897
  length of vectors
    11.000000000 11.300000000 11.600000000     0.090909091  0.088495575  0.086206897

VASP's OUTCAR for Hg gas, relaxed in r2SCAN+rVV10
  FREE ENERGIE OF THE ION-ELECTRON SYSTEM (eV)
  ---------------------------------------------------
  free  energy   TOTEN  =       -47.96823163 eV
  energy  without entropy=      -47.96823163  energy(sigma->0) =      -47.96823163
  in kB      -0.02074    -0.02054    -0.02019    -0.00000     0.00000     0.00000
  external pressure =       -0.02 kB  Pullay stress =        0.00 kB
 VOLUME and BASIS-vectors are now :
 -----------------------------------------------------------------------------
  energy-cutoff  :      600.00
  volume of cell :     1441.88
      direct lattice vectors                 reciprocal lattice vectors
    11.000000000  0.000000000  0.000000000     0.090909091  0.000000000  0.000000000
     0.000000000 11.300000000  0.000000000     0.000000000  0.088495575  0.000000000
     0.000000000  0.000000000 11.600000000     0.000000000  0.000000000  0.086206897
  length of vectors
    11.000000000 11.300000000 11.600000000     0.090909091  0.088495575  0.086206897
